# Phonons of ScH3 in DFT: Cs16ScGaFeCoH28

Calculated with VASP (r²SCAN+rVV10) and phonopy.

## The displacements

| Run | Atom | Displacement (Å) | Energy above the undisplaced cell (meV) | Restoring force over displacement (eV/Å²) | Electronic steps |
| --- | --- | --- | --- | --- | --- |
| 1 | H 1 | −0.0069 −0.0120 0.0145 | 0.94 | 4.628 | 10 |
| 2 | H 1 | −0.0069 0.0120 0.0145 | 0.10 | 3.631 | 10 |
| 3 | H 1 | −0.0138 0.0000 −0.0145 | 0.94 | 4.908 | 10 |
| 4 | H 10 | −0.0069 −0.0120 0.0145 | 0.56 | 3.317 | 9 |
| 5 | H 10 | −0.0069 0.0120 0.0145 | 1.69 | 5.882 | 10 |
| 6 | H 10 | −0.0138 0.0000 −0.0145 | 1.78 | 3.982 | 9 |
| 7 | H 19 | −0.0069 −0.0120 0.0145 | 1.46 | 5.535 | 9 |
| 8 | H 19 | −0.0069 0.0120 0.0145 | 1.11 | 4.895 | 10 |
| 9 | H 19 | −0.0138 0.0000 −0.0145 | 0.11 | 2.942 | 8 |
| 10 | H 28 | −0.0069 −0.0120 0.0145 | 1.40 | 4.133 | 9 |
| 11 | H 28 | −0.0069 0.0120 0.0145 | 1.63 | 4.389 | 10 |
| 12 | H 28 | −0.0138 0.0000 −0.0145 | 1.32 | 4.884 | 9 |
| 13 | H 37 | −0.0069 −0.0120 0.0145 | 1.08 | 4.441 | 9 |
| 14 | H 40 | −0.0069 −0.0120 0.0145 | 1.04 | 4.341 | 8 |
| 15 | H 43 | −0.0069 −0.0120 0.0145 | 0.98 | 4.278 | 9 |
| 16 | H 46 | −0.0069 −0.0120 0.0145 | 1.13 | 4.656 | 8 |
| 17 | H 49 | −0.0069 −0.0120 0.0145 | 0.98 | 4.176 | 9 |
| 18 | H 52 | −0.0069 −0.0120 0.0145 | 1.04 | 4.551 | 9 |
| 19 | Sc 55 | −0.0069 −0.0120 0.0145 | 2.97 | 13.034 | 9 |
| 20 | Sc 55 | −0.0069 0.0120 0.0145 | 1.58 | 11.742 | 9 |
| 21 | Sc 55 | −0.0138 0.0000 −0.0145 | 1.78 | 12.411 | 9 |
| 22 | Sc 64 | −0.0069 −0.0120 0.0145 | 2.40 | 11.636 | 9 |
| 23 | Sc 64 | −0.0069 0.0120 0.0145 | 3.71 | 12.195 | 9 |
| 24 | Sc 64 | −0.0138 0.0000 −0.0145 | 3.74 | 13.463 | 9 |
| 25 | H 1 | 0.0069 0.0120 −0.0145 | 1.31 | 4.657 | 9 |
| 26 | H 1 | 0.0069 −0.0120 −0.0145 | 1.75 | 3.613 | 9 |
| 27 | H 1 | 0.0138 0.0000 0.0145 | 1.43 | 4.935 | 10 |
| 28 | H 10 | 0.0069 0.0120 −0.0145 | 1.16 | 3.333 | 9 |
| 29 | H 10 | 0.0069 −0.0120 −0.0145 | 1.03 | 5.752 | 9 |
| 30 | H 10 | 0.0138 0.0000 0.0145 | 0.22 | 4.056 | 10 |
| 31 | H 19 | 0.0069 0.0120 −0.0145 | 1.17 | 5.653 | 10 |
| 32 | H 19 | 0.0069 −0.0120 −0.0145 | 1.26 | 4.972 | 10 |
| 33 | H 19 | 0.0138 0.0000 0.0145 | 1.46 | 2.938 | 10 |
| 34 | H 28 | 0.0069 0.0120 −0.0145 | 0.66 | 4.169 | 10 |
| 35 | H 28 | 0.0069 −0.0120 −0.0145 | 0.53 | 4.422 | 8 |
| 36 | H 28 | 0.0138 0.0000 0.0145 | 1.04 | 4.926 | 9 |
| 37 | H 37 | 0.0069 0.0120 −0.0145 | 1.10 | 4.430 | 9 |
| 38 | H 40 | 0.0069 0.0120 −0.0145 | 1.13 | 4.536 | 10 |
| 39 | H 43 | 0.0069 0.0120 −0.0145 | 1.10 | 4.158 | 9 |
| 40 | H 46 | 0.0069 0.0120 −0.0145 | 1.09 | 4.455 | 9 |
| 41 | H 49 | 0.0069 0.0120 −0.0145 | 1.10 | 4.267 | 10 |
| 42 | H 52 | 0.0069 0.0120 −0.0145 | 1.17 | 4.555 | 9 |
| 43 | Sc 55 | 0.0069 0.0120 −0.0145 | 2.62 | 12.892 | 8 |
| 44 | Sc 55 | 0.0069 −0.0120 −0.0145 | 3.55 | 11.927 | 10 |
| 45 | Sc 55 | 0.0138 0.0000 0.0145 | 3.60 | 12.491 | 9 |
| 46 | Sc 64 | 0.0069 0.0120 −0.0145 | 2.63 | 11.487 | 9 |
| 47 | Sc 64 | 0.0069 −0.0120 −0.0145 | 1.55 | 12.133 | 9 |
| 48 | Sc 64 | 0.0138 0.0000 0.0145 | 2.01 | 13.281 | 9 |

## The run that the report quotes

```
DAV:   3    -0.473936246043E+03    0.18683E-02   -0.16443E-01  5440   0.171E+00    0.356E-01
DAV:   4    -0.473935915079E+03    0.33096E-03   -0.81855E-03  5488   0.735E-01    0.216E-01
DAV:   5    -0.473937098776E+03   -0.11837E-02   -0.57395E-03  5248   0.336E-01    0.905E-02
DAV:   6    -0.473936748478E+03    0.35030E-03   -0.98081E-04  5432   0.237E-01    0.178E-02
DAV:   7    -0.473936764867E+03   -0.16389E-04   -0.32489E-04  5520   0.679E-02    0.148E-02
DAV:   8    -0.473936762501E+03    0.23664E-05   -0.13221E-05  4016   0.270E-02    0.576E-03
DAV:   9    -0.473936761451E+03    0.10498E-05   -0.41361E-06  3408   0.161E-02
   1 F= -.47393676E+03 E0= -.47393676E+03  d E =-.620594E-22
```

```
  FREE ENERGIE OF THE ION-ELECTRON SYSTEM (eV)
  ---------------------------------------------------
  free  energy   TOTEN  =      -473.93676145 eV

  energy  without entropy=     -473.93676145  energy(sigma->0) =     -473.93676145
 POSITION                                       TOTAL-FORCE (eV/Angst)
 -----------------------------------------------------------------------------------
     -7.76959     -3.52177      3.57011        -0.040824      0.030010     -0.006298
     -4.87346      1.49448      9.64709        -0.036492      0.026898      0.019198
     -4.87346      1.49448      3.57011        -0.035581      0.026835      0.018109
     -7.54593      0.04847      9.64709        -0.003966     -0.043791      0.019469
     -7.54593      0.04847      3.57011        -0.007054     -0.042510      0.017588
     -1.75366      0.04847      3.57011        -0.004488     -0.044525      0.016215
     -4.95741     -1.54295      3.57011         0.042890      0.017469      0.018926
     -7.85355      3.47330      3.57011         0.038584      0.016954      0.017518
     -4.95741     -1.54295      9.64709         0.042341      0.017007      0.016520
     -6.71108     -1.49448      0.53163         0.033190     -0.022864      0.009760
     -3.81494      3.52177      6.60860         0.037878     -0.025521      0.018021
     -6.71108     -1.49448      6.60860         0.040927     -0.025711      0.018497
     -4.03860     -0.04847      6.60860         0.002703      0.045280      0.017890
     -4.03860     -0.04847      0.53163         0.004911      0.046115      0.018717
     -9.83087     -0.04847      6.60860        -0.003265      0.042115      0.009117
     -3.73099     -3.47330      6.60860        -0.076048     -0.022685     -0.010208
     -6.62712      1.54295      6.60860        -0.039792     -0.020528      0.017372
     -6.62712      1.54295      0.53163        -0.043084     -0.020419      0.017126
     -4.58457      1.72315     -0.53450        -0.030996      0.009512     -0.015150
     -7.48070     -3.29310     -0.53450        -0.035446      0.011666     -0.036506
     -4.58457      1.72315      5.54248        -0.030348      0.009269     -0.017265
     -2.09614      0.18433     -0.53450         0.009760     -0.029463     -0.015514
     -7.88841      0.18433      5.54248         0.006131     -0.031585     -0.018042
     -7.88841      0.18433     -0.53450         0.006435     -0.030643     -0.018082
     -4.90383     -1.90747      5.54248         0.024923      0.020457     -0.015827
     -4.90383     -1.90747     -0.53450         0.022553      0.022162     -0.018201
     -7.79996      3.10878     -0.53450         0.022975      0.022009     -0.017815
     -6.99997     -1.72315      2.50399         0.013692     -0.017988     -0.038512
     -1.20770     -1.72315      2.50399         0.028851     -0.006822     -0.018360
     -4.10384      3.29310      2.50399         0.030534     -0.008814     -0.016532
     -9.48840     -0.18433      2.50399        -0.008468      0.027812     -0.018527
     -3.69613     -0.18433      2.50399        -0.006145      0.030007     -0.017153
     -6.59226      4.83192      2.50399        -0.006698      0.017424     -0.019002
     -9.57684     -3.10878      2.50399        -0.025928     -0.021610     -0.030422
     -3.78457     -3.10878      2.50399        -0.019230     -0.022198     -0.015727
     -6.68071      1.90747      2.50399        -0.021216     -0.021871     -0.018224
     -5.79227     -0.00000     -1.14962        -0.002087     -0.001023      0.000409
     -5.79227      0.00000     11.00433         0.001109      0.001916      0.001925
     -5.79227     -0.00000      4.92735         0.000975      0.001017      0.000537
     -5.79227      0.00000     -4.18811        -0.013345     -0.004544     -0.003068
     -5.79227      0.00000      7.96584         0.003297     -0.001845      0.002051
     -5.79227      0.00000      1.88886        -0.000493      0.001034      0.001093
     -8.68840     -1.67208      4.49566        -0.001739      0.001852      0.004344
     -2.89614     -1.67208      4.49566         0.000414     -0.000916      0.004902
     -5.79227      3.34417      4.49566         0.001030     -0.000891      0.005176
     -5.79227     -3.34417      4.16162         0.003115      0.000096      0.001058
     -8.68840      1.67208      4.16162        -0.001717      0.000184      0.000575
     -2.89613      1.67208      4.16162        -0.000298      0.000172     -0.001097
     -5.79227     -3.34417      1.45717        -0.037729     -0.002292     -0.002019
     -8.68840      1.67208      1.45717        -0.000716     -0.000010      0.004633
     -2.89613      1.67208      1.45717         0.001710      0.000219      0.002850
     -8.68840     -1.67208      1.12313        -0.025040      0.022092     -0.007645
     -2.89614     -1.67208      1.12313         0.003232      0.001068      0.004865
     -5.79227      3.34417      1.12313        -0.000427     -0.001340      0.002805
     -6.71838     -1.68476      4.55247        -0.069297      0.035824     -0.014595
     -6.71838     -1.68476     -1.52451        -0.056938      0.055675     -0.003955
     -3.82225      3.33149      4.55247        -0.065254      0.044927     -0.003959
     -3.87016      0.04035     -1.52451        -0.014144     -0.069748     -0.016119
     -9.66243      0.04035      4.55247        -0.003388     -0.087482     -0.004425
     -3.87016      0.04035      4.55247        -0.011464     -0.076832     -0.004259
     -3.89213     -3.37183      4.55247         0.057015      0.031911     -0.021720
     -6.78826      1.64442      4.55247         0.072463      0.030211     -0.001632
     -6.78826      1.64442     -1.52451         0.082920      0.029106      0.001097
     -7.77609     -3.33149      1.49950         0.276158     -0.040180      0.167318
     -4.86616      1.68476      7.59096         0.062029     -0.048571     -0.003217
     -4.86616      1.68476      1.51398         0.062820     -0.049616     -0.004189
     -7.71437     -0.04035      1.51398         0.020940      0.077913      0.000044
     -1.92210     -0.04035      1.51398        -0.010113      0.061918     -0.000090
     -7.71437     -0.04035      7.59096        -0.006417      0.092731      0.001181
     -4.79628     -1.64442      7.59096        -0.099794     -0.011223     -0.001941
     -4.79628     -1.64442      1.51398        -0.095136     -0.043817     -0.001130
     -7.69241      3.37183      1.51398        -0.067898     -0.028992     -0.000479
 -----------------------------------------------------------------------------------
    total drift:                               -0.000266     -0.000081      0.000835
```

## Frequencies at the wave vectors that the supercell holds, in THz

(−0.333, −0.333, 0.333): 4.19 4.19 5.12 5.18 5.45 5.49 5.85 5.88 5.97 6.91 6.98 6.99 8.45 8.66 8.75 9.13 9.14 9.27 14.09 14.32 16.66 16.68 16.97 18.51 19.59 20.26 20.48 20.60 22.27 22.29 23.83 23.88 25.50 25.63 25.67 26.81 28.46 29.11 29.32 29.82 30.91 31.02 32.63 32.80 32.85 32.95 33.02 33.43 35.92 36.53 36.73 37.21 37.83 37.94 39.05 39.14 39.39 40.23 40.29 40.36 41.36 41.41 41.73 41.76 41.77 41.94 43.81 43.85 44.36 44.37 44.37 44.58

Further known sources of error: the phonons' missing dipole–dipole term.
